# Thermal expansion and heat capacity: NaB4SbF16, polymorph S182

The nominal charges in NaB4SbF16 are Na +1, B +3, Sb +3 and F -1.

Thermal expansion and heat capacity of polymorph S182, from harmonic phonons in the learned potential
| At 300 K | Value | Error bar | The bar covers |
| --- | --- | --- | --- |
| Volume expansion, first order (10⁻⁶/K) | 187.4 | ±105.5 | supercell, mesh and strain; the two theories |
| Volume expansion, quasi-harmonic over volume (10⁻⁶/K) | 292.8 | ±108.7 | the two theories; the fit's range |
| Grüneisen parameter, αBV/Cv | 1.18 | ±0.66 | supercell, mesh and strain; the two theories |
| Cp (J/(K mol of atoms)) | 18.87 | ±1.37 | supercell, mesh and strain; the expansion's bar |
| Vibrational entropy (J/(K mol of atoms)) | 25.91 | ±0.02 | supercell, mesh and strain |
| Static bulk modulus (GPa) | 13.9 | ±0.1 | supercell, mesh and strain |
| Bulk modulus, quasi-harmonic over volume (GPa) | 7.8 | ±0.6 | the fit's range |
| Cp (J/(g K)) | 0.844 | ±0.061 | supercell, mesh and strain; the expansion's bar |
| Debye temperature of the hot limit, from the mean square frequency (K) | 1111 | not calculated | nothing |

Linear expansion of S182 at 300 K, to first order (10⁻⁶/K)
| Run | Along a | Along b | Along c | Least principal value | Middle | Greatest |
| --- | --- | --- | --- | --- | --- | --- |
| Main | 76.6 | 75.9 | 34.6 | 34.6 | 62.7 | 90.1 |
| Repeated with other settings | 68.7 | 81.0 | 40.7 | 40.5 | 58.7 | 91.4 |

Against temperature
| T (K) | Volume expansion, first order (10⁻⁶/K) | Volume expansion, quasi-harmonic over volume (10⁻⁶/K) | Cp, first order (J/(g K)) | Bulk modulus, quasi-harmonic over volume (GPa) |
| --- | --- | --- | --- | --- |
| 100 | 157.7 | 174.2 | 0.480 | 11.7 |
| 200 | 180.9 | 231.8 | 0.697 | 9.8 |
| 300 | 187.4 | 292.8 | 0.844 | 7.8 |

Sources of the error bar on the first-order volume expansion of S182, added in quadrature
| Source | Arithmetic | Change (10⁻⁶/K) |
| --- | --- | --- |
| supercell, mesh and strain | 190.59 − 187.37 | 3.22 |
| the two theories | 292.80 − 187.37 | 105.43 |

Limits and warnings
No bar covers anharmonicity beyond the quasi-harmonic level or the functional's error.
For these phonons DFT's structure of S182 was relaxed afresh in the learned potential, which changed it by 3.6% in volume and up to 0.84 Å in an atom's place. The phonons are those of the result, which can differ from the search's structure too.
With the force constants interpolated between the supercell's own wave vectors, S182 has imaginary modes down to 0.37i THz, which are left out of any sum that meets them. At q = (−4/9, −1/9, 2/9) in the conventional cell's reciprocal axes, interpolation gives 0.37i THz, and a supercell that holds that wave vector gives 0.49 THz. So that mode is an artefact of the interpolation. False softness tends to overstate the atoms' thermal motion, and makes other values that hang on the lowest modes less sure.
In S182 65% of the rms force at 300 K isn't harmonic, so its values at that temperature and above are rough.
No separate long-range electric term is added to the phonons, so the splitting of longitudinal from transverse optical modes is missing at Γ and rough near it.
Values above room temperature assume that the phase survives.

Wall time and hardware
The relaxation and the phonons at rest, under strain and at each volume, with their tests, in the learned potential, for S182 (44 atoms in the cell): 149 s on one H100 and 20 CPU cores, both shared with up to five other calculations.
